# Phonons of MgAu in DFT: KRb4Mg9Au4H27

Calculated with VASP (r²SCAN+rVV10) and phonopy.

## The displacements

| Run | Atom | Displacement (Å) | Energy above the undisplaced cell (meV) | Restoring force over displacement (eV/Å²) | Electronic steps |
| --- | --- | --- | --- | --- | --- |
| 1 | Mg 1 | 0.0190 0.0063 0.0000 | 1.03 | 5.092 | 8 |
| 2 | Au 27 | 0.0190 0.0063 0.0000 | 0.75 | 3.693 | 8 |
| 3 | Mg 1 | −0.0190 −0.0063 0.0000 | 1.03 | 5.092 | 10 |
| 4 | Au 27 | −0.0190 −0.0063 0.0000 | 0.76 | 3.685 | 10 |

## The run that the report quotes

```
DAV:   2    -0.142118870293E+04    0.14470E+00   -0.86098E-01 16824   0.557E+00    0.104E+01
DAV:   3    -0.142118989038E+04   -0.11875E-02   -0.30586E-01 13720   0.209E+00    0.143E+00
DAV:   4    -0.142117051521E+04    0.19375E-01   -0.93119E-02 15880   0.167E+00    0.224E-01
DAV:   5    -0.142117136553E+04   -0.85033E-03   -0.50221E-03 14904   0.439E-01    0.120E-01
DAV:   6    -0.142117144714E+04   -0.81610E-04   -0.20206E-04 15088   0.102E-01    0.787E-02
DAV:   7    -0.142117148228E+04   -0.35139E-04   -0.36202E-05 12840   0.517E-02    0.802E-03
DAV:   8    -0.142117148097E+04    0.13109E-05   -0.55697E-06  7624   0.187E-02
   1 F= -.14211715E+04 E0= -.14211431E+04  d E =-.568471E-01
```

```
  FREE ENERGIE OF THE ION-ELECTRON SYSTEM (eV)
  ---------------------------------------------------
  free  energy   TOTEN  =     -1421.17148097 eV

  energy  without entropy=    -1421.11463390  energy(sigma->0) =    -1421.14305743
 POSITION                                       TOTAL-FORCE (eV/Angst)
 -----------------------------------------------------------------------------------
      0.01897      0.00632      0.00000        -0.096609     -0.032247     -0.000024
      3.24784      0.00000     -0.00000         0.012877     -0.000491      0.000013
      6.49569     -0.00000     -0.00000         0.000686      0.000891      0.000129
      0.00000     -3.24784      0.00000        -0.001211      0.004286     -0.000018
      6.49569     -3.24784     -6.49569        -0.001324      0.004177     -0.000006
      0.00000     -6.49569     -6.49569         0.000834      0.001011     -0.000014
      3.24784     -6.49569     -6.49569         0.012268     -0.000433      0.000081
      6.49569     -0.00000     -6.49569        -0.000734      0.000163     -0.000161
     -0.00000     -3.24784     -6.49569         0.000751     -0.000705      0.000554
      3.24784     -3.24784     -6.49569         0.000524     -0.000536      0.000008
      6.49569     -6.49569     -3.24784        -0.001291     -0.000422     -0.000148
      0.00000     -0.00000     -6.49569         0.000873     -0.000208      0.000730
      3.24784      0.00000     -6.49569         0.001229      0.001435     -0.001324
      6.49569     -3.24784     -3.24784        -0.000754      0.000208      0.000241
     -0.00000     -6.49569     -3.24784         0.001451      0.001287      0.001395
      3.24784     -6.49569     -3.24784         0.000619     -0.000115     -0.000681
      6.49569      0.00000     -3.24784         0.001552      0.001362      0.001225
      0.00000     -3.24784     -3.24784        -0.000609      0.000201      0.000294
      3.24784     -3.24784     -3.24784         0.001296     -0.001263     -0.001271
      6.49569     -6.49569     -0.00000         0.000767     -0.000330      0.000593
     -0.00000     -0.00000     -3.24784        -0.001279     -0.000486      0.000048
      3.24784     -0.00000     -3.24784         0.000553     -0.000258     -0.000670
      6.49569     -3.24784     -0.00000         0.000863     -0.000567      0.000691
      0.00000     -6.49569     -0.00000        -0.000894      0.000302     -0.000281
      3.24784     -6.49569      0.00000         0.001398      0.001331     -0.001239
      3.24784     -3.24784     -0.00000         0.000511     -0.000458     -0.000115
     -1.62392     -8.11961     -4.87176         0.011632      0.013248      0.013675
      1.62392     -8.11961     -4.87176         0.000114      0.000324     -0.000058
      4.87176      1.62392     -8.11961         0.010767      0.011944     -0.012756
     -1.62392     -1.62392     -8.11961         0.004356     -0.007663      0.006801
     -1.62392     -4.87176     -4.87176         0.000149      0.000024      0.000418
      1.62392     -4.87176     -4.87176         0.000008     -0.000199     -0.000113
      4.87176     -4.87176     -4.87176         0.004338     -0.007421     -0.006480
     -1.62392     -1.62392     -4.87176         0.000264      0.000202     -0.000344
      1.62392     -1.62392     -4.87176         0.000174     -0.000087      0.000157
      4.87176     -1.62392     -4.87176         0.000244      0.000481     -0.000204
      8.11961     -4.87176     -1.62392         0.000438      0.000124     -0.000242
      1.62392     -8.11961     -1.62392         0.000449      0.000216      0.000255
      4.87176      1.62392     -4.87176         0.000122      0.000125      0.000166
      8.11961     -1.62392     -1.62392         0.000243     -0.000158      0.000274
      1.62392     -4.87176     -1.62392         0.000101      0.000098     -0.000275
      4.87176     -4.87176     -1.62392        -0.000024     -0.000097      0.000325
      8.11961      1.62392     -1.62392         0.010745      0.012325      0.012777
      1.62392     -1.62392     -1.62392         0.004599     -0.007619     -0.006616
      4.87176     -1.62392     -1.62392         0.000332     -0.000174     -0.000175
      8.11961     -4.87176      1.62392         0.004525     -0.007127      0.006446
      1.62392     -8.11961      1.62392         0.011504      0.013149     -0.013916
      4.87176      1.62392     -1.62392        -0.000210      0.000155      0.000066
      4.87176     -1.62392     -8.11961         0.000546      0.000030     -0.000149
      1.62392     -4.87176      1.62392         0.000124      0.000031     -0.000123
      4.87176     -4.87176      1.62392        -0.000053      0.000081      0.000138
      1.62392     -1.62392     -8.11961         0.000165     -0.000143     -0.000098
 -----------------------------------------------------------------------------------
    total drift:                                0.000030      0.000069     -0.000013
```

## Frequencies at the wave vectors that the supercell holds, in THz

(0.231, 0.308, −0.077): 1.13 1.90 2.16 6.35 7.11 7.84

(−0.462, 0.385, 0.154): 1.39 1.50 1.98 6.50 7.76 8.00

(0.192, 0.423, 0.269): 1.45 1.76 1.98 6.80 7.26 8.07

(−0.346, 0.038, 0.115): 1.60 1.87 2.24 6.34 6.59 8.14

(0.500, 0.500, 0.500): 2.16 2.16 2.20 8.07 8.07 8.07
